# A search for the full decomposition for F1-1: NaInAgHgO2

Its self-consistent runs, the preliminary ones and those for corrections included. Energies and band edges depend on the cutoff and k-points, and different programs and functionals share no zero
| Program | Functional | Cutoff (eV) | Cell | Å³/atom | k-points | Energy (eV) | Pressure (GPa) | Largest force (eV/Å) |
| --- | --- | --- | --- | --- | --- | --- | --- | --- |
| VASP | r2scan+rvv10 (spin) | 500 | Ag6Hg2 | 18.303 | 9 | −209.60367 |  | 0.0257 |
| VASP | r2scan+rvv10 | 600 | Ag6Hg2 | 17.900 | 12 | −210.14718 | 0.044 | 0.0015 |
| VASP | r2scan+rvv10 (spin) | 500 | Ag6Hg2 | 17.900 | 24 | −209.84888 |  | 0.0393 |
| VASP | r2scan+rvv10 | 500 | Ag6Hg2 | 17.900 | 24 | −209.84888 |  | 0.0334 |
| VASP | r2scan+rvv10 | 600 | Ag6Hg2 | 17.900 | 40 | −209.99710 | 0.100 | 0.0469 |
| VASP | r2scan+rvv10 (spin) | 500 | Na1In1O2 | 12.319 | 16 | −44.80788 |  | 0.0044 |
| VASP | r2scan+rvv10 | 600 | Na1In1O2 | 12.191 | 10 | −44.80695 | 0.008 | 0.0066 |
| VASP | r2scan+rvv10 | 600 | Na1In1O2 | 12.191 | 58 | −44.80819 | 0.013 | 0.0074 |
| VASP | r2scan+rvv10 (spin) | 500 | Ag7In1 | 17.959 | 4 | −153.78004 |  | 0.0000 |
| VASP | r2scan+rvv10 | 600 | Ag7In1 | 17.480 | 8 | −154.19509 | 0.018 | 0.0000 |
| VASP | r2scan+rvv10 (spin) | 500 | Ag7In1 | 17.480 | 16 | −153.73629 |  | 0.0000 |
| VASP | r2scan+rvv10 | 500 | Ag7In1 | 17.480 | 16 | −153.73629 |  | 0.0000 |
| VASP | r2scan+rvv10 | 600 | Ag7In1 | 17.480 | 20 | −153.85460 | −0.093 | 0.0000 |
| VASP | r2scan+rvv10 (spin) | 500 | Na6In15Ag18 | 21.000 | 4 | −696.69299 |  | 0.1276 |
| VASP | r2scan+rvv10 | 600 | Na6In15Ag18 | 20.742 | 4 | −696.56059 | 0.086 | 0.0140 |
| VASP | r2scan+rvv10 (spin) | 500 | Na6In15Ag18 | 20.742 | 6 | −696.18729 |  | 0.0612 |
| VASP | r2scan+rvv10 | 500 | Na6In15Ag18 | 20.742 | 6 | −696.18732 |  | 0.0598 |
| VASP | r2scan+rvv10 | 600 | Na6In15Ag18 | 20.742 | 8 | −696.56254 | 0.220 | 0.0791 |
| VASP | r2scan+rvv10 (spin) | 500 | Na2Hg3In1 | 24.184 | 12 | −176.41260 |  | 0.1299 |
| VASP | r2scan+rvv10 | 600 | Na2Hg3In1 | 23.738 | 17 | −176.41961 | 0.010 | 0.0052 |
| VASP | r2scan+rvv10 (spin) | 500 | Na2Hg3In1 | 23.738 | 38 | −176.44181 |  | 0.0488 |
| VASP | r2scan+rvv10 | 500 | Na2Hg3In1 | 23.738 | 38 | −176.44181 |  | 0.0504 |
| VASP | r2scan+rvv10 | 600 | Na2Hg3In1 | 23.738 | 71 | −176.43751 | −0.099 | 0.0154 |
| VASP | r2scan+rvv10 (spin) | 500 | Na6In5Hg1 | 24.155 | 6 | −182.49470 |  | 0.0925 |
| VASP | r2scan+rvv10 | 600 | Na6In5Hg1 | 23.678 | 8 | −182.81453 | −0.007 | 0.0068 |
| VASP | r2scan+rvv10 | 600 | Na6In5Hg1 | 23.678 | 34 | −182.67041 | −0.043 | 0.0595 |
| VASP | r2scan+rvv10 (spin) | 500 | In1Ag5 | 18.108 | 16 | −116.28950 |  | 0.0763 |
| VASP | r2scan+rvv10 | 600 | In1Ag5 | 17.674 | 27 | −116.34203 | −0.015 | 0.0011 |
| VASP | r2scan+rvv10 (spin) | 500 | In1Ag5 | 17.674 | 77 | −116.18561 |  | 0.0295 |
| VASP | r2scan+rvv10 | 500 | In1Ag5 | 17.674 | 77 | −116.18561 |  | 0.0284 |
| VASP | r2scan+rvv10 | 600 | In1Ag5 | 17.674 | 150 | −116.30454 | 0.012 | 0.0165 |
| VASP | r2scan+rvv10 (spin) | 500 | Na4Hg7 | 24.697 | 12 | −356.79160 |  | 0.0867 |
| VASP | r2scan+rvv10 | 600 | Na4Hg7 | 23.625 | 15 | −356.89285 | 0.052 | 0.0077 |
| VASP | r2scan+rvv10 (spin) | 500 | Na4Hg7 | 23.625 | 28 | −356.79439 |  | 0.0639 |
| VASP | r2scan+rvv10 | 500 | Na4Hg7 | 23.625 | 28 | −356.79439 |  | 0.0665 |
| VASP | r2scan+rvv10 | 600 | Na4Hg7 | 23.625 | 47 | −356.81742 | 0.082 | 0.0205 |
| VASP | r2scan+rvv10 (spin) | 500 | Hg1In1Na1 | 24.383 | 16 | −74.90099 |  | 0.0000 |
| VASP | r2scan+rvv10 | 600 | Hg1In1Na1 | 23.965 | 20 | −74.99180 | −0.048 | 0.0000 |
| VASP | r2scan+rvv10 (spin) | 500 | Hg1In1Na1 | 23.965 | 48 | −74.96604 |  | 0.0000 |
| VASP | r2scan+rvv10 | 500 | Hg1In1Na1 | 23.965 | 48 | −74.96604 |  | 0.0000 |
| VASP | r2scan+rvv10 | 600 | Hg1In1Na1 | 23.965 | 144 | −74.97248 | −0.026 | 0.0000 |
| VASP | r2scan+rvv10 | 600 | Hg1In1Na1 | 24.141 | 144 | −74.98210 | 0.045 | 0.0000 |
| VASP | r2scan+rvv10 (spin) | 500 | Hg1In3Na4 | 24.015 | 9 | −130.70989 |  | 0.0101 |
| VASP | r2scan+rvv10 | 600 | Hg1In3Na4 | 23.260 | 9 | −130.73575 | 0.049 | 0.0060 |
| VASP | r2scan+rvv10 | 600 | Hg1In3Na4 | 23.260 | 39 | −130.57935 | 0.309 | 0.0078 |
| VASP | r2scan+rvv10 (spin) | 500 | Na1Hg2 | 24.624 | 16 | −101.44648 |  | 0.0000 |
| VASP | r2scan+rvv10 | 600 | Na1Hg2 | 23.237 | 20 | −101.46950 | −0.109 | 0.0000 |
| VASP | r2scan+rvv10 (spin) | 500 | Na1Hg2 | 23.237 | 48 | −101.44894 |  | 0.0000 |
| VASP | r2scan+rvv10 | 500 | Na1Hg2 | 23.237 | 48 | −101.44894 |  | 0.0000 |
| VASP | r2scan+rvv10 | 600 | Na1Hg2 | 23.237 | 144 | −101.45817 | 0.622 | 0.0000 |
| VASP | r2scan+rvv10 | 600 | Na1Hg2 | 23.363 | 144 | −101.46611 | −0.006 | 0.0000 |
